# Phonons of Al2O3 in DFT: Er3Al4O4F13

Calculated with VASP (r²SCAN+rVV10) and phonopy.

## The displacements

| Run | Atom | Displacement (Å) | Energy above the undisplaced cell (meV) | Restoring force over displacement (eV/Å²) | Electronic steps |
| --- | --- | --- | --- | --- | --- |
| 1 | O 1 | −0.0100 0.0173 0.0000 | 4.04 | 20.618 | 11 |
| 2 | O 1 | −0.0093 −0.0054 −0.0169 | 3.02 | 15.235 | 11 |
| 3 | Al 49 | −0.0093 −0.0054 −0.0169 | 4.14 | 20.800 | 11 |
| 4 | O 1 | 0.0100 −0.0173 0.0000 | 4.47 | 19.907 | 11 |
| 5 | O 1 | 0.0093 0.0054 0.0169 | 3.57 | 15.776 | 11 |
| 6 | Al 49 | 0.0093 0.0054 0.0169 | 4.60 | 20.971 | 11 |

## The run that the report quotes

```
DAV:   5    -0.760441238941E+03   -0.12640E-02   -0.59388E-03   768   0.279E-01    0.112E-01
DAV:   6    -0.760441275884E+03   -0.36943E-04   -0.38315E-04   832   0.695E-02    0.132E-01
DAV:   7    -0.760441577290E+03   -0.30141E-03   -0.18813E-05   704   0.179E-02    0.258E-02
DAV:   8    -0.760441563121E+03    0.14169E-04   -0.21205E-05   776   0.209E-02    0.196E-02
DAV:   9    -0.760441576670E+03   -0.13549E-04   -0.13647E-06   408   0.101E-02    0.615E-03
DAV:  10    -0.760441583662E+03   -0.69925E-05   -0.12725E-06   408   0.706E-03    0.195E-03
DAV:  11    -0.760441583494E+03    0.16847E-06   -0.41238E-07   408   0.295E-03
   1 F= -.76044158E+03 E0= -.76044158E+03  d E =-.709608E-14
```

```
  FREE ENERGIE OF THE ION-ELECTRON SYSTEM (eV)
  ---------------------------------------------------
  free  energy   TOTEN  =      -760.44158349 eV

  energy  without entropy=     -760.44158349  energy(sigma->0) =     -760.44158349
 POSITION                                       TOTAL-FORCE (eV/Angst)
 -----------------------------------------------------------------------------------
     -1.46502      5.50183     -5.40147         0.176610     -0.358960      0.114764
     -6.20474      5.48451     -5.40147        -0.033815     -0.004378      0.000880
      0.91984      1.37113     -5.40147        -0.032232      0.009295     -0.000605
     -3.82988      1.37113     -5.40147        -0.020425      0.002470     -0.000171
      0.91984      6.85564     -1.08029        -0.025026     -0.003096     -0.000736
     -3.82988      6.85564     -1.08029        -0.028340     -0.001221      0.003943
      3.29470      2.74225     -1.08029        -0.027475      0.001650     -0.000444
     -1.45502      2.74225     -1.08029        -0.024627      0.005964     -0.008893
     -3.10237      5.59555     -7.56205        -0.022382     -0.029720     -0.019700
     -7.85209      5.59555     -7.56205        -0.015870     -0.026991      0.003415
     -0.72751      1.48217     -7.56205        -0.014777     -0.017524      0.002605
     -5.47723      1.48217     -7.56205        -0.011142     -0.019321     -0.002490
     -0.72751      6.96668     -3.24088        -0.003915     -0.019145      0.015233
     -5.47723      6.96668     -3.24088        -0.016664     -0.022504      0.003080
      1.64735      2.85330     -3.24088        -0.016836     -0.018690     -0.002939
     -3.10237      2.85330     -3.24088        -0.007268     -0.022015     -0.003295
      3.10237      2.63121     -5.40147         0.007010      0.032750      0.001090
     -1.64735      2.63121     -5.40147         0.021715      0.056065      0.000017
      5.47723     -1.48217     -5.40147         0.022452      0.010317      0.000380
      0.72751     -1.48217     -5.40147        -0.019462      0.033038      0.002371
      5.47723      4.00234     -1.08029         0.012318      0.023417      0.000679
      0.72751      4.00234     -1.08029         0.012306      0.023165     -0.003994
      7.85209     -0.11104     -1.08029         0.014982      0.020400     -0.001956
      3.10237     -0.11104     -1.08029         0.011664      0.022744      0.001822
      0.72751      4.22442     -5.40147        -0.061855      0.009574     -0.003486
     -4.02221      4.22442     -5.40147         0.013157     -0.032737      0.000346
      3.10237      0.11104     -5.40147         0.013052      0.014905      0.000164
     -1.64735      0.11104     -5.40147         0.010542     -0.014223      0.000578
      3.10237      5.59555     -1.08029         0.014296     -0.022513      0.002555
     -1.64735      5.59555     -1.08029         0.013977     -0.025434     -0.000660
      5.47723      1.48217     -1.08029         0.012484     -0.021456     -0.002690
      0.72751      1.48217     -1.08029         0.014304     -0.021712     -0.002301
     -0.72751      4.00234     -7.56205        -0.016308      0.035264      0.029046
     -5.47723      4.00234     -7.56205        -0.015065      0.021624     -0.000196
      1.64735     -0.11104     -7.56205        -0.017232      0.028305     -0.005488
     -3.10237     -0.11104     -7.56205        -0.011770      0.023895      0.000356
      1.64735      5.37347     -3.24088        -0.017227      0.018403     -0.004287
     -3.10237      5.37347     -3.24088        -0.016207      0.013897      0.014655
      4.02221      1.26008     -3.24088        -0.011757      0.026237      0.002381
     -0.72751      1.26008     -3.24088        -0.015087      0.027963     -0.002108
      1.45502      2.74225     -7.56205         0.022621      0.003920      0.002826
     -3.29470      2.74225     -7.56205         0.030218     -0.001339      0.001390
      3.82988     -1.37113     -7.56205         0.039124      0.011427     -0.028852
     -0.91984     -1.37113     -7.56205         0.022012      0.000890     -0.001650
      3.82988      4.11338     -3.24088         0.024068     -0.000249      0.000336
     -0.91984      4.11338     -3.24088         0.023624      0.020406     -0.044234
      6.20474      0.00000     -3.24088         0.028338      0.000620     -0.001078
      1.45502      0.00000     -3.24088         0.023521      0.002484      0.003570
      0.00000      5.48451     -6.72187        -0.024730      0.043772     -0.019789
     -4.74972      5.48451     -6.72187         0.011122      0.007601     -0.011427
      2.37487      1.37113     -6.72187         0.005715     -0.013008     -0.008054
     -2.37486      1.37113     -6.72187        -0.005737     -0.007616     -0.019874
      2.37487      6.85563     -2.40070         0.000773      0.003951     -0.013025
     -2.37486      6.85563     -2.40070         0.001137      0.000682     -0.022671
      4.74973      2.74225     -2.40070        -0.001404     -0.002082     -0.012790
      0.00000      2.74225     -2.40070         0.005258     -0.010618     -0.005515
     -2.37486      4.11338     -8.40224        -0.010873      0.009620      0.011943
     -7.12459      4.11338     -8.40224         0.003673      0.001245      0.011122
     -0.00000      0.00000     -8.40224         0.004437     -0.004472      0.015643
     -4.74972      0.00000     -8.40224        -0.005245     -0.007098      0.019880
     -0.00000      5.48451     -4.08106        -0.014409      0.043998      0.016642
     -4.74972      5.48451     -4.08106         0.008613      0.007513      0.008081
      2.37486      1.37113     -4.08106         0.006333     -0.012159      0.007158
     -2.37486      1.37113     -4.08106        -0.005327     -0.008573      0.019729
      2.37487      4.11338     -4.56128         0.018255      0.000467     -0.005932
     -2.37486      4.11338     -4.56128        -0.010902      0.068255     -0.033948
      4.74973     -0.00000     -4.56128        -0.015656     -0.003556     -0.017627
      0.00000     -0.00000     -4.56128         0.007538     -0.012476     -0.019103
      4.74973      5.48451     -0.24011         0.003596     -0.004924     -0.020547
      0.00000      5.48451     -0.24011        -0.001220      0.001998     -0.012050
      7.12459      1.37113     -0.24011         0.000692     -0.003032     -0.002936
      2.37486      1.37113     -0.24011         0.001308      0.000072     -0.014219
     -0.00000      2.74226     -6.24165         0.006753     -0.021521      0.003609
     -4.74972      2.74226     -6.24165        -0.001864      0.000299      0.013723
      2.37486     -1.37113     -6.24165        -0.064637      0.102308     -0.028011
     -2.37486     -1.37113     -6.24165         0.003294      0.001238      0.012763
      2.37486      4.11338     -1.92048         0.002774     -0.001271      0.015606
     -2.37486      4.11338     -1.92048        -0.010719      0.003785      0.019770
      4.74972      0.00000     -1.92048        -0.001394     -0.001463      0.012590
     -0.00000      0.00000     -1.92048         0.001216     -0.000793      0.013032
 -----------------------------------------------------------------------------------
    total drift:                                0.000182     -0.000025      0.000023
```

## Frequencies at the wave vectors that the supercell holds, in THz

(0.500, 0.000, 0.000): 6.75 7.90 8.57 9.30 10.11 10.61 10.85 11.03 11.18 11.77 11.94 13.20 13.34 13.68 14.49 14.77 15.06 16.53 16.84 17.14 18.64 19.00 19.28 20.15 20.21 21.59 22.89 23.18 23.34 24.67

(0.000, 0.000, 0.500): 6.83 6.83 6.83 6.83 9.92 9.92 12.13 12.13 12.87 12.87 12.87 12.87 15.51 15.51 15.51 15.51 16.34 16.34 16.36 16.36 16.36 16.36 20.32 20.32 21.23 21.23 21.23 21.23 25.39 25.39

(0.000, 0.500, 0.000): 7.07 7.07 7.53 7.53 9.54 9.54 11.39 11.39 12.38 12.38 13.46 13.46 13.95 13.95 15.18 15.18 16.01 16.01 16.56 16.56 17.81 17.81 19.15 19.15 20.13 20.13 22.99 22.99 25.16 25.16
